# A comparison of methods: KRbAgSn3F9 (part 2 of 2)

The nominal charges in KRbAgSn3F9 are K +1, Rb +1, Ag +1, Sn +2 and F -1.

VASP's OUTCAR for polymorph S751, relaxed in r2SCAN+D3(BJ)
  FREE ENERGIE OF THE ION-ELECTRON SYSTEM (eV)
  ---------------------------------------------------
  free  energy   TOTEN  =      -368.66815340 eV
  energy  without entropy=     -368.66815340  energy(sigma->0) =     -368.66815340
 Edisp (eV)   -2.07721
  in kB      -2.98414    -2.11059    -2.23969     0.00801     0.00047     0.01344
  external pressure =       -2.44 kB  Pullay stress =        0.00 kB
 VOLUME and BASIS-vectors are now :
 -----------------------------------------------------------------------------
  energy-cutoff  :      600.00
  volume of cell :      550.34
      direct lattice vectors                 reciprocal lattice vectors
     6.102032692  0.002526376 -0.002516554     0.163897685  0.004555662  0.047900523
    -0.238196788  8.588172015 -0.001772613    -0.000038233  0.116443147  0.024191494
    -3.008980260 -2.183072930 10.503230584     0.000039263  0.000020743  0.095224362
  length of vectors
     6.102033734  8.591474810 11.141706437     0.170814711  0.118929543  0.095224372

VASP's OUTCAR for polymorph S751, relaxed in r2SCAN+D4
  FREE ENERGIE OF THE ION-ELECTRON SYSTEM (eV)
  ---------------------------------------------------
  free  energy   TOTEN  =      -368.11303253 eV
  energy  without entropy=     -368.11303253  energy(sigma->0) =     -368.11303253
  Edisp (eV):   -1.50771
  in kB      -3.40156    -2.61768    -2.75334    -0.04195     0.02587    -0.02143
  external pressure =       -2.92 kB  Pullay stress =        0.00 kB
 VOLUME and BASIS-vectors are now :
 -----------------------------------------------------------------------------
  energy-cutoff  :      600.00
  volume of cell :      554.75
      direct lattice vectors                 reciprocal lattice vectors
     6.120384120  0.000551673 -0.000642231     0.163393026  0.004607533  0.047683909
    -0.241727058  8.601090406 -0.002795353    -0.000007949  0.116271944  0.024120056
    -3.014060332 -2.186515207 10.539213048     0.000009955  0.000031120  0.094893048
  length of vectors
     6.120384179  8.604486967 11.177675076     0.170271153  0.118747388  0.094893053

VASP's OUTCAR for polymorph S751, relaxed in r2SCAN+rVV10
  FREE ENERGIE OF THE ION-ELECTRON SYSTEM (eV)
  ---------------------------------------------------
  free  energy   TOTEN  =      -357.03562345 eV
  energy  without entropy=     -357.03562345  energy(sigma->0) =     -357.03562345
  in kB      -2.49186    -2.92564    -2.84399     0.03048    -0.01652    -0.00611
  external pressure =       -2.75 kB  Pullay stress =        0.00 kB
 VOLUME and BASIS-vectors are now :
 -----------------------------------------------------------------------------
  energy-cutoff  :      600.00
  volume of cell :      543.74
      direct lattice vectors                 reciprocal lattice vectors
     6.050071997  0.002083613 -0.003024312     0.165309613  0.004721650  0.047911910
    -0.242687327  8.588098072 -0.009004984    -0.000028049  0.116464722  0.024127286
    -2.972161252 -2.169429584 10.468589436     0.000047733  0.000101546  0.095558449
  length of vectors
     6.050073112  8.591531104 11.096464843     0.172177563  0.118937624  0.095558515

VASP's OUTCAR for polymorph S1584, relaxed in r2SCAN+D3(BJ)
  FREE ENERGIE OF THE ION-ELECTRON SYSTEM (eV)
  ---------------------------------------------------
  free  energy   TOTEN  =      -184.27798264 eV
  energy  without entropy=     -184.27798264  energy(sigma->0) =     -184.27798264
 Edisp (eV)   -1.08690
  in kB      -2.38456    -2.40054    -2.37669     0.10284     0.01430    -0.01191
  external pressure =       -2.39 kB  Pullay stress =        0.00 kB
 VOLUME and BASIS-vectors are now :
 -----------------------------------------------------------------------------
  energy-cutoff  :      600.00
  volume of cell :      261.55
      direct lattice vectors                 reciprocal lattice vectors
     6.221424187 -0.008438145  0.000545854     0.160652846 -0.063939104 -0.053178026
     2.582032644  6.487173398  0.000504685     0.000211898  0.154068604 -0.033438127
     2.702119082  1.402095780  6.477381687    -0.000013555 -0.000006616  0.154390455
  length of vectors
     6.221429933  6.982142330  7.157079966     0.180901764  0.157655599  0.154390455

VASP's OUTCAR for polymorph S1584, relaxed in r2SCAN+D4
  FREE ENERGIE OF THE ION-ELECTRON SYSTEM (eV)
  ---------------------------------------------------
  free  energy   TOTEN  =      -183.97664099 eV
  energy  without entropy=     -183.97664099  energy(sigma->0) =     -183.97664099
  Edisp (eV):   -0.77717
  in kB      -3.28846    -3.25450    -3.22695     0.01463     0.02245     0.01508
  external pressure =       -3.26 kB  Pullay stress =        0.00 kB
 VOLUME and BASIS-vectors are now :
 -----------------------------------------------------------------------------
  energy-cutoff  :      600.00
  volume of cell :      263.80
      direct lattice vectors                 reciprocal lattice vectors
     6.236571241 -0.012186168 -0.002510203     0.160198926 -0.063597244 -0.052976053
     2.584432097  6.510541596 -0.000552214     0.000286469  0.153480506 -0.033366804
     2.704671314  1.406080745  6.490905981     0.000061977 -0.000011537  0.154038373
  length of vectors
     6.236583652  7.004744210  7.171064805     0.180318516  0.157065882  0.154038385

VASP's OUTCAR for polymorph S1584, relaxed in r2SCAN+rVV10
  FREE ENERGIE OF THE ION-ELECTRON SYSTEM (eV)
  ---------------------------------------------------
  free  energy   TOTEN  =      -178.51851094 eV
  energy  without entropy=     -178.51851094  energy(sigma->0) =     -178.51851094
  in kB      -3.35844    -3.25192    -3.16969     0.06741    -0.01282     0.02479
  external pressure =       -3.26 kB  Pullay stress =        0.00 kB
 VOLUME and BASIS-vectors are now :
 -----------------------------------------------------------------------------
  energy-cutoff  :      600.00
  volume of cell :      260.02
      direct lattice vectors                 reciprocal lattice vectors
     6.209004906  0.024785669  0.003915004     0.161344439 -0.063781906 -0.053010732
     2.559821657  6.484899601 -0.011436722    -0.000594960  0.154379651 -0.033790654
     2.688334228  1.425804625  6.466751714    -0.000098731  0.000311641  0.154609474
  length of vectors
     6.209055611  6.971853452  7.146953021     0.181411955  0.158035562  0.154609820

VASP's OUTCAR for polymorph S1754, relaxed in r2SCAN+D3(BJ)
  FREE ENERGIE OF THE ION-ELECTRON SYSTEM (eV)
  ---------------------------------------------------
  free  energy   TOTEN  =      -184.00889646 eV
  energy  without entropy=     -184.00889646  energy(sigma->0) =     -184.00889646
 Edisp (eV)   -1.01616
  in kB      -3.05673    -2.97133    -2.99371     0.00000    -0.00000     0.00000
  external pressure =       -3.01 kB  Pullay stress =        0.00 kB
 VOLUME and BASIS-vectors are now :
 -----------------------------------------------------------------------------
  energy-cutoff  :      600.00
  volume of cell :      281.05
      direct lattice vectors                 reciprocal lattice vectors
    -4.260335576  0.000000000  0.000000000    -0.234723294  0.000000000 -0.047327118
     0.000000000  6.244189632  0.000000000     0.000000000  0.160148884 -0.047327118
     2.130167788 -3.122094816-10.564767542     0.000000000  0.000000000 -0.094654236
  length of vectors
     4.260335576  6.244189632 11.220490366     0.239447031  0.166995572  0.094654236

VASP's OUTCAR for polymorph S1754, relaxed in r2SCAN+D4
  FREE ENERGIE OF THE ION-ELECTRON SYSTEM (eV)
  ---------------------------------------------------
  free  energy   TOTEN  =      -183.73614684 eV
  energy  without entropy=     -183.73614684  energy(sigma->0) =     -183.73614684
  Edisp (eV):   -0.73802
  in kB      -2.91216    -2.80501    -2.85908     0.00000     0.00000     0.00000
  external pressure =       -2.86 kB  Pullay stress =        0.00 kB
 VOLUME and BASIS-vectors are now :
 -----------------------------------------------------------------------------
  energy-cutoff  :      600.00
  volume of cell :      282.84
      direct lattice vectors                 reciprocal lattice vectors
    -4.263485311 -0.000000000 -0.000000000    -0.234549887 -0.000000000 -0.047177516
    -0.000000000  6.259457353 -0.000000000     0.000000000  0.159758258 -0.047177516
     2.131742655 -3.129728677-10.598268947     0.000000000  0.000000000 -0.094355031
  length of vectors
     4.263485311  6.259457353 11.254458362     0.239247503  0.166578567  0.094355031

VASP's OUTCAR for polymorph S1754, relaxed in r2SCAN+rVV10
  FREE ENERGIE OF THE ION-ELECTRON SYSTEM (eV)
  ---------------------------------------------------
  free  energy   TOTEN  =      -178.19630068 eV
  energy  without entropy=     -178.19630068  energy(sigma->0) =     -178.19630068
  in kB      -2.88781    -3.02860    -2.84766     0.00000     0.00000     0.00000
  external pressure =       -2.92 kB  Pullay stress =        0.00 kB
 VOLUME and BASIS-vectors are now :
 -----------------------------------------------------------------------------
  energy-cutoff  :      600.00
  volume of cell :      277.83
      direct lattice vectors                 reciprocal lattice vectors
    -4.251452420 -0.000000000  0.000000000    -0.235213734  0.000000000 -0.047541076
    -0.000000000  6.213488089  0.000000000    -0.000000000  0.160940197 -0.047541076
     2.125726210 -3.106744045-10.517220950    -0.000000000  0.000000000 -0.095082152
  length of vectors
     4.251452420  6.213488089 11.170609070     0.239970112  0.167815080  0.095082152

VASP's OUTCAR for SnF2 (C2/c), relaxed in r2SCAN+D3(BJ)
  FREE ENERGIE OF THE ION-ELECTRON SYSTEM (eV)
  ---------------------------------------------------
  free  energy   TOTEN  =      -306.99460200 eV
  energy  without entropy=     -306.99460200  energy(sigma->0) =     -306.99460200
 Edisp (eV)   -1.53845
  in kB      -3.20292    -3.63008    -3.21318     0.00000    -0.00000     0.09186
  external pressure =       -3.35 kB  Pullay stress =        0.00 kB
 VOLUME and BASIS-vectors are now :
 -----------------------------------------------------------------------------
  energy-cutoff  :      600.00
  volume of cell :      410.83
      direct lattice vectors                 reciprocal lattice vectors
     0.000000000 -4.819779716 -0.000000000    -0.076070451 -0.207478362 -0.026176409
    -6.578614632  2.409889858  0.016739574    -0.151944516 -0.000000000  0.024826477
    -2.116161122  2.409889858-12.951458215    -0.000196386  0.000000000 -0.077179295
  length of vectors
     4.819779716  7.006141579 13.342637555     0.222529073  0.153959377  0.077179545

VASP's OUTCAR for SnF2 (C2/c), relaxed in r2SCAN+D4
  FREE ENERGIE OF THE ION-ELECTRON SYSTEM (eV)
  ---------------------------------------------------
  free  energy   TOTEN  =      -307.02009747 eV
  energy  without entropy=     -307.02009747  energy(sigma->0) =     -307.02009747
  Edisp (eV):   -1.55101
  in kB      -3.17559    -3.77484    -3.34556     0.00000    -0.00000    -0.01592
  external pressure =       -3.43 kB  Pullay stress =        0.00 kB
 VOLUME and BASIS-vectors are now :
 -----------------------------------------------------------------------------
  energy-cutoff  :      600.00
  volume of cell :      415.66
      direct lattice vectors                 reciprocal lattice vectors
     0.000000000 -4.846075908 -0.000000000    -0.075801471 -0.206352525 -0.026099176
    -6.601793452  2.423037954  0.016309072    -0.151412799 -0.000000000  0.024769833
    -2.124583318  2.423037954-12.987132630    -0.000190142  0.000000000 -0.076968185
  length of vectors
     4.846075908  7.032428862 13.380978333     0.221378397  0.153425488  0.076968420

VASP's OUTCAR for SnF2 (C2/c), relaxed in r2SCAN+rVV10
  FREE ENERGIE OF THE ION-ELECTRON SYSTEM (eV)
  ---------------------------------------------------
  free  energy   TOTEN  =      -297.94602035 eV
  energy  without entropy=     -297.94602035  energy(sigma->0) =     -297.94602035
  in kB      -2.34219    -1.99301    -2.44358     0.00000     0.00000    -0.43887
  external pressure =       -2.26 kB  Pullay stress =        0.00 kB
 VOLUME and BASIS-vectors are now :
 -----------------------------------------------------------------------------
  energy-cutoff  :      600.00
  volume of cell :      399.28
      direct lattice vectors                 reciprocal lattice vectors
     0.000000000 -4.728496142  0.000000000    -0.076340342 -0.211483730 -0.026383956
    -6.540497040  2.364248071 -0.026387911    -0.152993182 -0.000000000  0.024687476
    -2.084662775  2.364248071-12.919068409     0.000312497 -0.000000000 -0.077455388
  length of vectors
     4.728496142  6.954744193 13.298038065     0.226383146  0.154972207  0.077456018

VASP's OUTCAR for Ag, relaxed in r2SCAN+D3(BJ)
  FREE ENERGIE OF THE ION-ELECTRON SYSTEM (eV)
  ---------------------------------------------------
  free  energy   TOTEN  =       -19.54610202 eV
  energy  without entropy=      -19.54454098  energy(sigma->0) =      -19.54532150
 Edisp (eV)   -0.28274
  in kB      -8.78462    -8.78462    -8.78462    -0.00000     0.00000     0.00000
  external pressure =       -8.78 kB  Pullay stress =        0.00 kB
 VOLUME and BASIS-vectors are now :
 -----------------------------------------------------------------------------
  energy-cutoff  :      600.00
  volume of cell :       16.85
      direct lattice vectors                 reciprocal lattice vectors
     0.000000000  2.034704187  2.034704187    -0.245735967  0.245735967  0.245735967
     2.034704187 -0.000000000  2.034704187     0.245735967 -0.245735967  0.245735967
     2.034704187  2.034704187 -0.000000000     0.245735967  0.245735967 -0.245735967
  length of vectors
     2.877506257  2.877506257  2.877506257     0.425627179  0.425627179  0.425627179

VASP's OUTCAR for Ag, relaxed in r2SCAN+D4
  FREE ENERGIE OF THE ION-ELECTRON SYSTEM (eV)
  ---------------------------------------------------
  free  energy   TOTEN  =       -19.46258950 eV
  energy  without entropy=      -19.46094642  energy(sigma->0) =      -19.46176796
  Edisp (eV):   -0.19684
  in kB      -8.58001    -8.58001    -8.58001     0.00000     0.00000    -0.00000
  external pressure =       -8.58 kB  Pullay stress =        0.00 kB
 VOLUME and BASIS-vectors are now :
 -----------------------------------------------------------------------------
  energy-cutoff  :      600.00
  volume of cell :       17.01
      direct lattice vectors                 reciprocal lattice vectors
    -0.000000000  2.041269701  2.041269701    -0.244945584  0.244945584  0.244945584
     2.041269701 -0.000000000  2.041269701     0.244945584 -0.244945584  0.244945584
     2.041269701  2.041269701 -0.000000000     0.244945584  0.244945584 -0.244945584
  length of vectors
     2.886791296  2.886791296  2.886791296     0.424258197  0.424258197  0.424258197

VASP's OUTCAR for Ag, relaxed in r2SCAN+rVV10
  FREE ENERGIE OF THE ION-ELECTRON SYSTEM (eV)
  ---------------------------------------------------
  free  energy   TOTEN  =       -18.76404651 eV
  energy  without entropy=      -18.76248363  energy(sigma->0) =      -18.76326507
  in kB      -8.49216    -8.49216    -8.49216    -0.00000    -0.00000     0.00000
  external pressure =       -8.49 kB  Pullay stress =        0.00 kB
 VOLUME and BASIS-vectors are now :
 -----------------------------------------------------------------------------
  energy-cutoff  :      600.00
  volume of cell :       16.93
      direct lattice vectors                 reciprocal lattice vectors
    -0.000000000  2.038219312  2.038219312    -0.245312169  0.245312169  0.245312169
     2.038219312  0.000000000  2.038219312     0.245312169 -0.245312169  0.245312169
     2.038219312  2.038219312 -0.000000000     0.245312169  0.245312169 -0.245312169
  length of vectors
     2.882477394  2.882477394  2.882477394     0.424893140  0.424893140  0.424893140

VASP's OUTCAR for KSn2F5, relaxed in r2SCAN+D3(BJ)
  FREE ENERGIE OF THE ION-ELECTRON SYSTEM (eV)
  ---------------------------------------------------
  free  energy   TOTEN  =      -569.41273642 eV
  energy  without entropy=     -569.41273642  energy(sigma->0) =     -569.41273642
 Edisp (eV)   -3.04969
  in kB      -2.49395    -2.67895    -2.40967     0.14173     0.02003    -0.00495
  external pressure =       -2.53 kB  Pullay stress =        0.00 kB
 VOLUME and BASIS-vectors are now :
 -----------------------------------------------------------------------------
  energy-cutoff  :      600.00
  volume of cell :      873.94
      direct lattice vectors                 reciprocal lattice vectors
     7.197242735 -0.001954664  0.002100562     0.138941892  0.001085166  0.001712558
    -0.076115855  9.743330381  0.001491088     0.000027759  0.102634467  0.000394476
    -0.153235613 -0.047858254 12.462512068    -0.000023422 -0.000012463  0.080240309
  length of vectors
     7.197243307  9.743627803 12.463545989     0.138956683  0.102635229  0.080240313

VASP's OUTCAR for KSn2F5, relaxed in r2SCAN+D4
  FREE ENERGIE OF THE ION-ELECTRON SYSTEM (eV)
  ---------------------------------------------------
  free  energy   TOTEN  =      -568.64829140 eV
  energy  without entropy=     -568.64829140  energy(sigma->0) =     -568.64829140
  Edisp (eV):   -2.25249
  in kB      -3.06919    -3.17247    -2.93668     0.11972     0.02132    -0.00460
  external pressure =       -3.06 kB  Pullay stress =        0.00 kB
 VOLUME and BASIS-vectors are now :
 -----------------------------------------------------------------------------
  energy-cutoff  :      600.00
  volume of cell :      885.36
      direct lattice vectors                 reciprocal lattice vectors
     7.213955453 -0.000745489  0.003821668     0.138619429  0.001053566  0.001674276
    -0.074653009  9.817888251  0.002723837     0.000010324  0.101854870  0.000380344
    -0.150628119 -0.046663433 12.500417363    -0.000042381 -0.000022516  0.079996734
  length of vectors
     7.213956504  9.818172447 12.501411943     0.138633543  0.101855581  0.079996749

VASP's OUTCAR for KSn2F5, relaxed in r2SCAN+rVV10
  FREE ENERGIE OF THE ION-ELECTRON SYSTEM (eV)
  ---------------------------------------------------
  free  energy   TOTEN  =      -551.67679040 eV
  energy  without entropy=     -551.67679040  energy(sigma->0) =     -551.67679040
  in kB      -2.71823    -3.23413    -2.79239     0.16159     0.01104    -0.00172
  external pressure =       -2.91 kB  Pullay stress =        0.00 kB
 VOLUME and BASIS-vectors are now :
 -----------------------------------------------------------------------------
  energy-cutoff  :      600.00
  volume of cell :      864.94
      direct lattice vectors                 reciprocal lattice vectors
     7.177540010 -0.021190781 -0.007274425     0.139327034  0.000641638  0.001616867
    -0.044648302  9.696296400 -0.000490402     0.000304900  0.103133585  0.000405585
    -0.144006115 -0.048450305 12.428376071     0.000081561  0.000004445  0.080461997
  length of vectors
     7.177574977  9.696399207 12.429304766     0.139337892  0.103134834  0.080462039

VASP's OUTCAR for Rb2SnF6, relaxed in r2SCAN+D3(BJ)
  FREE ENERGIE OF THE ION-ELECTRON SYSTEM (eV)
  ---------------------------------------------------
  free  energy   TOTEN  =      -103.24415883 eV
  energy  without entropy=     -103.24415883  energy(sigma->0) =     -103.24415883
 Edisp (eV)   -0.55324
  in kB      -2.59268    -2.59268    -2.54798     0.00000    -0.00000     0.00000
  external pressure =       -2.58 kB  Pullay stress =        0.00 kB
 VOLUME and BASIS-vectors are now :
 -----------------------------------------------------------------------------
  energy-cutoff  :      600.00
  volume of cell :      148.64
      direct lattice vectors                 reciprocal lattice vectors
     0.000000000  0.000000000  4.747411954    -0.000000000 -0.000000000  0.210641084
     6.012803470 -0.000000000  0.000000000     0.166311772  0.096020146 -0.000000000
    -3.006401735  5.207240553  0.000000000     0.000000000  0.192040293 -0.000000000
  length of vectors
     4.747411954  6.012803470  6.012803470     0.210641084  0.192040293  0.192040293

VASP's OUTCAR for Rb2SnF6, relaxed in r2SCAN+D4
  FREE ENERGIE OF THE ION-ELECTRON SYSTEM (eV)
  ---------------------------------------------------
  free  energy   TOTEN  =      -103.03371570 eV
  energy  without entropy=     -103.03371570  energy(sigma->0) =     -103.03371570
  Edisp (eV):   -0.34078
  in kB      -2.54388    -2.54388    -2.88248     0.00000     0.00000     0.00000
  external pressure =       -2.66 kB  Pullay stress =        0.00 kB
 VOLUME and BASIS-vectors are now :
 -----------------------------------------------------------------------------
  energy-cutoff  :      600.00
  volume of cell :      149.79
      direct lattice vectors                 reciprocal lattice vectors
     0.000000000  0.000000000  4.763857316    -0.000000000 -0.000000000  0.209913928
     6.025631117 -0.000000000  0.000000000     0.165957720  0.095815734 -0.000000000
    -3.012815558  5.218349621  0.000000000     0.000000000  0.191631468 -0.000000000
  length of vectors
     4.763857316  6.025631117  6.025631117     0.209913928  0.191631468  0.191631468

VASP's OUTCAR for Rb2SnF6, relaxed in r2SCAN+rVV10
  FREE ENERGIE OF THE ION-ELECTRON SYSTEM (eV)
  ---------------------------------------------------
  free  energy   TOTEN  =      -100.26634843 eV
  energy  without entropy=     -100.26634843  energy(sigma->0) =     -100.26634843
  in kB      -2.96908    -2.96908    -2.99963    -0.00000     0.00000     0.00000
  external pressure =       -2.98 kB  Pullay stress =        0.00 kB
 VOLUME and BASIS-vectors are now :
 -----------------------------------------------------------------------------
  energy-cutoff  :      600.00
  volume of cell :      146.92
      direct lattice vectors                 reciprocal lattice vectors
     0.000000000  0.000000000  4.721228545     0.000000000 -0.000000000  0.211809276
     5.994509616  0.000000000  0.000000000     0.166819317  0.096313178 -0.000000000
    -2.997254808  5.191397611  0.000000000     0.000000000  0.192626355  0.000000000
  length of vectors
     4.721228545  5.994509616  5.994509616     0.211809276  0.192626355  0.192626355

VASP's OUTCAR for SnF2 (P2_12_12_1), relaxed in r2SCAN+D3(BJ)
  FREE ENERGIE OF THE ION-ELECTRON SYSTEM (eV)
  ---------------------------------------------------
  free  energy   TOTEN  =      -153.42675332 eV
  energy  without entropy=     -153.42675332  energy(sigma->0) =     -153.42675332
 Edisp (eV)   -0.75049
  in kB      -3.71160    -3.12097    -3.08515     0.00000     0.00000     0.00000
  external pressure =       -3.31 kB  Pullay stress =        0.00 kB
 VOLUME and BASIS-vectors are now :
 -----------------------------------------------------------------------------
  energy-cutoff  :      600.00
  volume of cell :      210.49
      direct lattice vectors                 reciprocal lattice vectors
     4.773961078  0.000000000  0.000000000     0.209469659  0.000000000  0.000000000
     0.000000000  5.233069659  0.000000000     0.000000000  0.191092430  0.000000000
     0.000000000  0.000000000  8.425330046     0.000000000  0.000000000  0.118689712
  length of vectors
     4.773961078  5.233069659  8.425330046     0.209469659  0.191092430  0.118689712

VASP's OUTCAR for SnF2 (P2_12_12_1), relaxed in r2SCAN+D4
  FREE ENERGIE OF THE ION-ELECTRON SYSTEM (eV)
  ---------------------------------------------------
  free  energy   TOTEN  =      -153.44929277 eV
  energy  without entropy=     -153.44929277  energy(sigma->0) =     -153.44929277
  Edisp (eV):   -0.77375
  in kB      -3.31057    -2.82910    -2.84818     0.00000     0.00000     0.00000
  external pressure =       -3.00 kB  Pullay stress =        0.00 kB
 VOLUME and BASIS-vectors are now :
 -----------------------------------------------------------------------------
  energy-cutoff  :      600.00
  volume of cell :      210.28
      direct lattice vectors                 reciprocal lattice vectors
     4.769434935  0.000000000  0.000000000     0.209668444  0.000000000  0.000000000
     0.000000000  5.232389707  0.000000000     0.000000000  0.191117263  0.000000000
     0.000000000  0.000000000  8.426055027     0.000000000  0.000000000  0.118679500
  length of vectors
     4.769434935  5.232389707  8.426055027     0.209668444  0.191117263  0.118679500

VASP's OUTCAR for SnF2 (P2_12_12_1), relaxed in r2SCAN+rVV10
  FREE ENERGIE OF THE ION-ELECTRON SYSTEM (eV)
  ---------------------------------------------------
  free  energy   TOTEN  =      -148.88071963 eV
  energy  without entropy=     -148.88071963  energy(sigma->0) =     -148.88071963
  in kB      -2.57976    -2.59889    -3.07667     0.00000     0.00000     0.00000
  external pressure =       -2.75 kB  Pullay stress =        0.00 kB
 VOLUME and BASIS-vectors are now :
 -----------------------------------------------------------------------------
  energy-cutoff  :      600.00
  volume of cell :      203.94
      direct lattice vectors                 reciprocal lattice vectors
     4.657062866  0.000000000  0.000000000     0.214727615  0.000000000  0.000000000
     0.000000000  5.249756683  0.000000000     0.000000000  0.190485019  0.000000000
     0.000000000  0.000000000  8.341613517     0.000000000  0.000000000  0.119880884
  length of vectors
     4.657062866  5.249756683  8.341613517     0.214727615  0.190485019  0.119880884
